# HSE06 under pressure for S1: ZnSb12O19

Its self-consistent runs, the preliminary ones and those for corrections included. Energies and band edges depend on the cutoff and k-points, and different programs and functionals share no zero. A gap that is reported also takes in k-points off these meshes
| Program | Functional | Cutoff (eV) | Cell | Å³/atom | k-points | Energy (eV) | Band edges on its mesh (eV) | Pressure (GPa) | Largest force (eV/Å) |
| --- | --- | --- | --- | --- | --- | --- | --- | --- | --- |
| Our DFT code | r2scan+rvv10 | 500 | Zn2Sb24O38 | 16.831 | 23 | −184165.93231 | 6.9647 9.8952 | −0.111 | 0.0012 |
| Our DFT code | r2scan+rvv10 | 500 | Zn2Sb24O38 | 17.000 | 23 | −184165.89813 | 6.8278 9.7802 | −0.438 | 0.0024 |
| Our DFT code | r2scan+rvv10 | 500 | Zn2Sb24O38 | 17.000 | 23 | −184165.90322 | 6.8253 9.7783 | −0.392 | 0.0014 |
| Our DFT code | r2scan+rvv10 | 500 | Zn2Sb24O38 | 17.000 | 23 | −184165.91323 | 6.8263 9.7793 | −0.325 | 0.0009 |
| Our DFT code | r2scan+rvv10 | 500 | Zn2Sb24O38 | 16.831 | 23 | −184165.91923 | 6.9727 9.8885 | −0.075 | 0.0008 |
| Our DFT code | r2scan+rvv10 | 500 | Zn2Sb24O38 | 16.831 | 23 | −184165.91854 | 6.9653 9.8974 | −0.141 | 0.0009 |
| Our DFT code | r2scan+rvv10 | 500 | Zn2Sb24O38 | 16.831 | 23 | −184165.92025 | 6.9628 9.8865 | −0.107 | 0.0020 |
| Our DFT code | r2scan+rvv10 | 500 | Zn2Sb24O38 | 16.498 | 23 | −184165.90977 | 7.2472 10.1347 | 0.436 | 0.0011 |
| Our DFT code | r2scan+rvv10 | 500 | Zn2Sb24O38 | 17.171 | 23 | −184165.88463 | 6.6903 9.6623 | −0.604 | 0.0013 |
| Our DFT code | hse06 | 500 | Zn2Sb24O38 | 16.831 | 4 | −183904.74668 | 6.5458 10.1906 |  |  |
| Our DFT code | r2scan+rvv10 | 500 | Zn2Sb24O38 | 16.498 | 7 | −184165.90980 | 7.2450 10.1352 |  |  |
| Our DFT code | r2scan+rvv10 | 500 | Zn2Sb24O38 | 16.831 | 7 | −184165.93230 | 6.9599 9.8930 |  |  |
| Our DFT code | r2scan+rvv10 | 500 | Zn2Sb24O38 | 17.171 | 7 | −184165.88463 | 6.6830 9.6564 |  |  |
| Our DFT code | hse06 | 500 | Zn2Sb24O38 | 16.498 | 4 | −183904.52489 | 6.8338 10.4455 |  |  |
| Our DFT code | hse06 | 500 | Zn2Sb24O38 | 16.831 | 4 | −183904.80794 | 6.5488 10.2090 |  |  |
| Our DFT code | hse06 | 500 | Zn2Sb24O38 | 17.171 | 4 | −183905.02305 | 6.2721 9.9778 |  |  |
